# Powder patterns and thermal motion: Ho2Re3H18, polymorph S4

DFT here is VASP in r²SCAN+rVV10.

The nominal charges in Ho2Re3H18 are Ho +3, Re +4 and H -1.

Conventional cell of polymorph S4 at 300 K, from DFT's static cell and the learned potential's expansion by zero-point and thermal motion together
| Space group | a (Å) | b | c | α (°) | β | γ |
| --- | --- | --- | --- | --- | --- | --- |
| P1 | 4.766 | 8.524 | 9.296 | 74.5 | 87.1 | 75.1 |

Its highest X-ray peaks from 2θ = 3.1° to 70°, simulated for a wavelength of 1.5406 Å and lines 0.12° wide, each given by the reflection that adds the most at its top, and how far the learned potential's own cell would shift that
| h k l | d (Å) | 2θ (°) | Peak's height (highest = 100) | Shift in 2θ (°) |
| --- | --- | --- | --- | --- |
| 1 1 2 | 3.407 | 26.14 | 100 | 0.15 |
| 1 0 −2 | 3.243 | 27.48 | 85 | −0.07 |
| 0 3 0 | 2.649 | 33.81 | 96 | 0.17 |
| 1 3 2 | 2.535 | 35.38 | 89 | 0.08 |
| 1 2 −2 | 2.498 | 35.92 | 72 | 0.05 |
| 2 1 0 | 2.379 | 37.79 | 70 | 0.08 |

Mean square displacements in S4 at 300 K, in the learned potential (Å²)
| H | Ho | Re |
| --- | --- | --- |
| 0.0300 | 0.0101 | 0.0049 |

Limits and warnings
Texture, absorption, anomalous scattering and diffuse scattering are left out.
In S4 48% of the rms force at 600 K isn't harmonic, so its values at that temperature and above are rough.
For Ho in S4 50% of the rms force isn't harmonic at 100 K, so that element's motion is rough from there.
No separate long-range electric term is added to the phonons, so the splitting of longitudinal from transverse optical modes is missing at Γ and rough near it.
Ordinary hydrogen gives neutrons a large incoherent background, and the deuteride's strengths would differ.
